# A shear to the peak of the stress for F1-1: KRbTa3AuO9

Its self-consistent runs, the preliminary ones and those for corrections included. Energies and band edges depend on the cutoff and k-points, and different programs and functionals share no zero. A gap that is reported also takes in k-points off these meshes
| Program | Functional | Cutoff (eV) | Cell | Å³/atom | k-points | Energy (eV) | Band edges on its mesh (eV) | Pressure (GPa) | Largest force (eV/Å) |
| --- | --- | --- | --- | --- | --- | --- | --- | --- | --- |
| Our DFT code | r2scan+rvv10 | 500 | Rb4K4Au4Ta12O36 | 15.542 | 7 | −211735.23075 | 7.8861 10.2878 | −0.003 | 0.0091 |
| Our DFT code | r2scan+rvv10 | 500 | Rb4K4Au4Ta12O36 | 15.542 | 26 | −211735.23069 | 7.8875 10.2878 | −0.003 | 0.0091 |
| Our DFT code | r2scan+rvv10 | 500 | Rb4K4Au4Ta12O36 | 15.542 | 10 | −211735.21636 | 7.9128 10.3043 | −0.230 | 0.0015 |
| Our DFT code | r2scan+rvv10 | 500 | Rb4K4Au4Ta12O36 | 15.697 | 10 | −211735.16838 | 7.7958 10.1612 | −1.114 | 0.0013 |
| Our DFT code | r2scan+rvv10 | 500 | Rb4K4Au4Ta12O36 | 15.697 | 10 | −211735.16538 | 7.7922 10.1611 | −1.127 | 0.0009 |
| Our DFT code | r2scan+rvv10 | 500 | Rb4K4Au4Ta12O36 | 15.697 | 10 | −211735.14969 | 7.7813 10.1784 | −1.103 | 0.0014 |
| Our DFT code | r2scan+rvv10 | 500 | Rb4K4Au4Ta12O36 | 15.542 | 10 | −211735.20119 | 7.9159 10.2994 | −0.243 | 0.0005 |
| Our DFT code | r2scan+rvv10 | 500 | Rb4K4Au4Ta12O36 | 15.542 | 10 | −211735.21125 | 7.9157 10.3078 | −0.272 | 0.0020 |
| Our DFT code | r2scan+rvv10 | 500 | Rb4K4Au4Ta12O36 | 15.500 | 10 | −211735.21995 | 7.9489 10.3383 | 0.013 | 0.0019 |
| Our DFT code | r2scan+rvv10 | 500 | Rb4K4Au4Ta12O36 | 15.502 | 10 | −211735.21996 | 7.9471 10.3365 | −0.001 | 0.0012 |
| Our DFT code | r2scan+rvv10 | 500 | Rb4K4Au4Ta12O36 | 15.383 | 10 | −211735.05339 | 8.1181 10.4069 | −0.056 | 0.0022 |
| Our DFT code | r2scan+rvv10 | 500 | Rb4K4Au4Ta12O36 | 15.374 | 10 | −211735.05347 | 8.1258 10.4146 | 0.001 | 0.0017 |
| Our DFT code | r2scan+rvv10 | 500 | Rb4K4Au4Ta12O36 | 15.204 | 10 | −211734.49077 | 8.3476 10.5064 | −0.093 | 0.0013 |
| Our DFT code | r2scan+rvv10 | 500 | Rb4K4Au4Ta12O36 | 15.190 | 10 | −211734.49089 | 8.3602 10.5183 | −0.007 | 0.0014 |
| Our DFT code | r2scan+rvv10 | 500 | Rb4K4Au4Ta12O36 | 15.005 | 10 | −211733.49829 | 8.5574 10.5563 | −0.014 | 0.0012 |
| Our DFT code | r2scan+rvv10 | 500 | Rb4K4Au4Ta12O36 | 15.002 | 10 | −211733.50025 | 8.5608 10.5581 | −0.001 | 0.0015 |
| Our DFT code | r2scan+rvv10 | 500 | Rb4K4Au4Ta12O36 | 14.814 | 10 | −211732.06646 | 8.6777 10.4028 | 0.139 | 0.0020 |
| Our DFT code | r2scan+rvv10 | 500 | Rb4K4Au4Ta12O36 | 14.834 | 10 | −211732.08062 | 8.6524 10.3704 | 0.011 | 0.0076 |
| Our DFT code | r2scan+rvv10 | 500 | Rb4K4Au4Ta12O36 | 14.666 | 10 | −211730.64931 | 8.5756 9.9873 | 0.314 | 0.0052 |
| Our DFT code | r2scan+rvv10 | 500 | Rb4K4Au4Ta12O36 | 14.662 | 10 | −211730.86473 | 8.5543 9.9508 | 0.376 | 0.0079 |
| Our DFT code | r2scan+rvv10 | 500 | Rb4K4Au4Ta12O36 | 14.735 | 10 | −211730.91925 | 8.4532 9.8667 | −0.013 | 0.0105 |
| Our DFT code | r2scan+rvv10 | 500 | Rb4K4Au4Ta12O36 | 14.736 | 10 | −211730.91957 | 8.4570 9.8688 | 0.003 | 0.0057 |
| Our DFT code | r2scan+rvv10 | 500 | Rb4K4Au4Ta12O36 | 14.919 | 10 | −211732.84121 | 8.6234 10.4941 | −0.027 | 0.0026 |
| Our DFT code | r2scan+rvv10 | 500 | Rb4K4Au4Ta12O36 | 14.914 | 10 | −211732.83853 | 8.6284 10.4991 | 0.020 | 0.0090 |
| Our DFT code | r2scan+rvv10 | 500 | Rb4K4Au4Ta12O36 | 14.750 | 10 | −211731.25413 | 8.5750 10.1293 | 0.155 | 0.0067 |
| Our DFT code | r2scan+rvv10 | 500 | Rb4K4Au4Ta12O36 | 14.765 | 10 | −211731.38317 | 8.4953 9.9559 | 0.144 | 0.0091 |
| Our DFT code | r2scan+rvv10 | 500 | Rb4K4Au4Ta12O36 | 14.783 | 10 | −211731.51549 | 8.4527 9.8681 | 0.087 | 0.0085 |
| Our DFT code | r2scan+rvv10 | 500 | Rb4K4Au4Ta12O36 | 14.800 | 10 | −211731.51152 | 8.4381 9.8578 | −0.046 | 0.0091 |
| Our DFT code | r2scan+rvv10 | 500 | Rb4K4Au4Ta12O36 | 14.792 | 10 | −211731.51163 | 8.4474 9.8658 | −0.000 | 0.0082 |
| Our DFT code | r2scan+rvv10 | 500 | Rb4K4Au4Ta12O36 | 14.874 | 10 | −211732.47085 | 8.6481 10.4463 | −0.009 | 0.0118 |
| Our DFT code | r2scan+rvv10 | 500 | Rb4K4Au4Ta12O36 | 14.794 | 10 | −211731.67273 | 8.6342 10.2681 | 0.055 | 0.0028 |
| Our DFT code | r2scan+rvv10 | 500 | Rb4K4Au4Ta12O36 | 14.802 | 10 | −211731.67715 | 8.6240 10.2538 | 0.012 | 0.0079 |
